# A shear to the peak of the stress for CoRe3: CoRe6Au

Its self-consistent runs, the preliminary ones and those for corrections included. Energies and band edges depend on the cutoff and k-points, and different programs and functionals share no zero
| Program | Functional | Cutoff (eV) | Cell | Å³/atom | k-points | Energy (eV) | Pressure (GPa) | Largest force (eV/Å) |
| --- | --- | --- | --- | --- | --- | --- | --- | --- |
| Our DFT code | r2scan+rvv10 | 500 | Re6Co2 | 13.405 | 40 | −75529.48512 | 0.011 | 0.0015 |
| Our DFT code | r2scan+rvv10 | 500 | Re6Co2 | 13.405 | 84 | −75529.48376 | 0.049 | 0.0011 |
| Our DFT code | r2scan+rvv10 | 500 | Re6Co2 | 13.405 | 198 | −75529.47481 | 0.074 | 0.0005 |
| Our DFT code | r2scan+rvv10 | 500 | Re6Co2 | 13.539 | 338 | −75529.45622 | −3.489 | 0.0002 |
| Our DFT code | r2scan+rvv10 | 500 | Re6Co2 | 13.539 | 198 | −75529.45090 | −3.569 | 0.0007 |
| Our DFT code | r2scan+rvv10 | 500 | Re6Co2 | 13.539 | 198 | −75529.45654 | −3.493 | 0.0007 |
| Our DFT code | r2scan+rvv10 | 500 | Re6Co2 | 13.408 | 198 | −75529.47485 | −0.007 | 0.0012 |
| Our DFT code | r2scan+rvv10 | 500 | Re6Co2 | 13.418 | 198 | −75529.34763 | 0.158 | 0.0001 |
| Our DFT code | r2scan+rvv10 | 500 | Re6Co2 | 13.423 | 198 | −75529.34799 | 0.001 | 0.0013 |
| Our DFT code | r2scan+rvv10 | 500 | Re6Co2 | 13.442 | 198 | −75528.93963 | 0.829 | 0.0031 |
| Our DFT code | r2scan+rvv10 | 500 | Re6Co2 | 13.472 | 198 | −75528.94241 | 0.017 | 0.0056 |
| Our DFT code | r2scan+rvv10 | 500 | Re6Co2 | 13.473 | 198 | −75528.94282 | −0.009 | 0.0044 |
| Our DFT code | r2scan+rvv10 | 500 | Re6Co2 | 13.521 | 198 | −75528.44022 | −0.003 | 0.0023 |
| Our DFT code | r2scan+rvv10 | 500 | Re6Co2 | 13.514 | 198 | −75528.47514 | −0.091 | 0.0052 |
| Our DFT code | r2scan+rvv10 | 500 | Re6Co2 | 13.505 | 198 | −75528.47729 | 0.017 | 0.0054 |
| Our DFT code | r2scan+rvv10 | 500 | Re6Co2 | 13.505 | 198 | −75528.47670 | −0.010 | 0.0042 |
| Our DFT code | r2scan+rvv10 | 500 | Re6Co2 | 13.448 | 198 | −75529.17478 | −0.087 | 0.0012 |
| Our DFT code | r2scan+rvv10 | 500 | Re6Co2 | 13.445 | 198 | −75529.17522 | −0.012 | 0.0077 |
| Our DFT code | r2scan+rvv10 | 500 | Re6Co2 | 13.497 | 198 | −75528.67839 | 0.121 | 0.0070 |
| Our DFT code | r2scan+rvv10 | 500 | Re6Co2 | 13.500 | 198 | −75528.68037 | 0.019 | 0.0076 |
| Our DFT code | r2scan+rvv10 | 500 | Re6Co2 | 13.487 | 198 | −75528.81178 | 0.015 | 0.0028 |
| Our DFT code | r2scan+rvv10 | 500 | Re6Co2 | 13.514 | 198 | −75528.56355 | −0.123 | 0.0102 |
| Our DFT code | r2scan+rvv10 | 500 | Re6Co2 | 13.508 | 198 | −75528.56678 | −0.006 | 0.0025 |
| Our DFT code | r2scan+rvv10 | 500 | Re6Co2 | 13.507 | 198 | −75528.56635 | 0.009 | 0.0090 |

Further known sources of error: the choice of spin order or orbital filling.
